# Powder patterns and thermal motion: RbXeF3, polymorph S3

DFT here is VASP in r²SCAN+rVV10.

The nominal charges in RbXeF3 are Rb +1, Xe +2 and F -1.

Conventional cell of polymorph S3 at 300 K, from DFT's static cell and the learned potential's expansion by zero-point and thermal motion together
| Space group | a (Å) | b | c | α (°) | β | γ |
| --- | --- | --- | --- | --- | --- | --- |
| C2/m | 27.295 | 3.984 | 8.169 | 90.0 | 91.4 | 90.0 |

Its highest X-ray peaks from 2θ = 3.1° to 70°, simulated for a wavelength of 1.5406 Å and lines 0.12° wide, each given by the reflection that adds the most at its top, and how far the learned potential's own cell would shift that
| h k l | d (Å) | 2θ (°) | Peak's height (highest = 100) | Shift in 2θ (°) |
| --- | --- | --- | --- | --- |
| 4 0 −2 | 3.542 | 25.12 | 100 | −0.16 |
| 4 0 2 | 3.466 | 25.68 | 38 | 0.15 |
| 8 0 0 | 3.411 | 26.10 | 59 | −0.43 |
| 3 1 1 | 3.320 | 26.84 | 31 | 0.07 |
| 5 1 −1 | 3.009 | 29.67 | 53 | −0.17 |
| 7 1 −1 | 2.651 | 33.78 | 30 | −0.31 |

Mean square displacements in S3 at 300 K, in the learned potential (Å²)
| F | Rb | Xe |
| --- | --- | --- |
| 0.0335 | 0.0221 | 0.0237 |

Limits and warnings
Texture, absorption, anomalous scattering and diffuse scattering are left out.
With the force constants interpolated between the supercell's own wave vectors, S3 has imaginary modes down to 0.11i THz, which are left out of any sum that meets them. At q = (1/6, −1/42, −1/14) in the conventional cell's reciprocal axes, interpolation gives 0.11i THz, and a supercell that holds that wave vector gives 0.17 THz. So that mode is an artefact of the interpolation.
In S3 50% of the rms force at 600 K isn't harmonic, so its values at that temperature and above are rough.
For Rb in S3 45% of the rms force isn't harmonic at 300 K, so that element's motion is rough from there.
No separate long-range electric term is added to the phonons, so the splitting of longitudinal from transverse optical modes is missing at Γ and rough near it.
